# A search for the whole electrode reaction for S3: TlPd2Cl5

Its self-consistent runs, the preliminary ones and those for corrections included. Energies and band edges depend on the cutoff and k-points, and different programs and functionals share no zero
| Program | Functional | Cutoff (eV) | Cell | Å³/atom | k-points | Energy (eV) | Pressure (GPa) | Largest force (eV/Å) |
| --- | --- | --- | --- | --- | --- | --- | --- | --- |
| VASP | r2scan+rvv10 (spin) | 500 | Pd2Cl4 | 23.257 | 14 | −69.23004 |  | 0.0046 |
| VASP | r2scan+rvv10 | 600 | Pd2Cl4 | 21.706 | 14 | −69.29580 | −0.017 | 0.0032 |
| VASP | r2scan+rvv10 | 600 | Pd2Cl4 | 21.706 | 64 | −69.29589 | 0.092 | 0.0048 |
| VASP | r2scan+rvv10 | 600 | Pd2Cl4 | 21.706 | 52 | −69.29586 | 0.091 | 0.0048 |
| VASP | r2scan+rvv10 (spin) | 500 | Tl1Pd1Cl3 | 23.754 | 8 | −95.52814 |  | 0.0000 |
| VASP | r2scan+rvv10 | 600 | Tl1Pd1Cl3 | 23.282 | 8 | −95.55498 | 0.111 | 0.0000 |
| VASP | r2scan+rvv10 (spin) | 500 | Tl1Pd1Cl3 | 23.282 | 10 | −95.50391 |  | 0.0000 |
| VASP | r2scan+rvv10 | 500 | Tl1Pd1Cl3 | 23.282 | 10 | −95.50262 |  | 0.0000 |
| VASP | r2scan+rvv10 | 600 | Tl1Pd1Cl3 | 23.282 | 28 | −95.51882 | 0.284 | 0.0000 |
| VASP | r2scan+rvv10 (spin) | 500 | Li1Cl1 | 16.998 | 10 | −14.03082 |  | 0.0000 |
| VASP | r2scan+rvv10 | 600 | Li1Cl1 | 16.451 | 10 | −14.03993 | −0.006 | 0.0000 |
| VASP | r2scan+rvv10 | 600 | Li1Cl1 | 16.451 | 35 | −14.04104 | 0.012 | 0.0000 |
| VASP | r2scan+rvv10 (spin) | 500 | Li2Pd1 | 13.641 | 20 | −30.06655 |  | 0.0000 |
| VASP | r2scan+rvv10 | 600 | Li2Pd1 | 13.631 | 25 | −30.12245 | 0.042 | 0.0000 |
| VASP | r2scan+rvv10 (spin) | 500 | Li2Pd1 | 13.631 | 70 | −30.10311 |  | 0.0000 |
| VASP | r2scan+rvv10 | 500 | Li2Pd1 | 13.631 | 70 | −30.10311 |  | 0.0000 |
| VASP | r2scan+rvv10 | 600 | Li2Pd1 | 13.631 | 231 | −30.13179 | −0.153 | 0.0000 |
| VASP | r2scan+rvv10 (spin) | 500 | Li26Tl6 | 18.381 | 3 | −428.03733 |  | 0.1076 |
| VASP | r2scan+rvv10 | 600 | Li26Tl6 | 18.016 | 3 | −428.42109 | 0.024 | 0.0071 |
| VASP | r2scan+rvv10 | 600 | Li26Tl6 | 18.016 | 10 | −428.09430 | −0.121 | 0.0305 |
| VASP | r2scan+rvv10 (spin) | 500 | Li6Tl2Pd4 | 15.396 | 6 | −218.34713 |  | 0.0633 |
| VASP | r2scan+rvv10 | 600 | Li6Tl2Pd4 | 15.270 | 10 | −218.41660 | 0.022 | 0.0117 |
| VASP | r2scan+rvv10 (spin) | 500 | Li6Tl2Pd4 | 15.270 | 21 | −218.38489 |  | 0.0390 |
| VASP | r2scan+rvv10 | 500 | Li6Tl2Pd4 | 15.270 | 21 | −218.38490 |  | 0.0386 |
| VASP | r2scan+rvv10 | 600 | Li6Tl2Pd4 | 15.270 | 35 | −218.40192 | 0.131 | 0.0345 |
| VASP | r2scan+rvv10 (spin) | 500 | Li3Tl1 | 18.099 | 8 | −65.79491 |  | 0.0000 |
| VASP | r2scan+rvv10 (spin) | 600 | Li3Tl1 | 18.146 | 10 | −65.77781 | 0.000 | 0.0000 |
| VASP | r2scan+rvv10 (spin) | 600 | Li3Tl1 | 18.147 | 10 | −65.77781 | −0.007 | 0.0000 |
| VASP | r2scan+rvv10 | 600 | Li3Tl1 | 18.146 | 72 | −65.81104 | −0.150 | 0.0000 |
| VASP | r2scan+rvv10 (spin) | 500 | Tl1Pd5Li6 | 13.850 | 12 | −186.60441 |  | 0.0562 |
| VASP | r2scan+rvv10 | 600 | Tl1Pd5Li6 | 13.623 | 15 | −186.84563 | −0.037 | 0.0047 |
| VASP | r2scan+rvv10 (spin) | 500 | Tl1Pd5Li6 | 13.623 | 30 | −186.68681 |  | 0.0275 |
| VASP | r2scan+rvv10 | 500 | Tl1Pd5Li6 | 13.623 | 30 | −186.68681 |  | 0.0269 |
| VASP | r2scan+rvv10 | 600 | Tl1Pd5Li6 | 13.623 | 60 | −186.74571 | 0.192 | 0.0223 |
| VASP | r2scan+rvv10 (spin) | 500 | Tl1Pd3Li4 | 14.247 | 9 | −134.91052 |  | 0.0012 |
| VASP | r2scan+rvv10 | 600 | Tl1Pd3Li4 | 14.125 | 15 | −134.92287 | −0.026 | 0.0082 |
| VASP | r2scan+rvv10 (spin) | 500 | Tl1Pd3Li4 | 14.125 | 32 | −134.85448 |  | 0.0165 |
| VASP | r2scan+rvv10 | 500 | Tl1Pd3Li4 | 14.125 | 32 | −134.85448 |  | 0.0157 |
| VASP | r2scan+rvv10 | 600 | Tl1Pd3Li4 | 14.125 | 50 | −134.89150 | 0.018 | 0.0192 |
| VASP | r2scan+rvv10 (spin) | 500 | Li2Tl1Pd1 | 16.540 | 8 | −83.15331 |  | 0.0000 |
| VASP | r2scan+rvv10 | 600 | Li2Tl1Pd1 | 16.385 | 10 | −83.26972 | −0.002 | 0.0000 |
| VASP | r2scan+rvv10 | 600 | Li2Tl1Pd1 | 16.385 | 72 | −83.29722 | 0.041 | 0.0000 |
